# A search for spin spirals for F1-1: YMnCNO3

Its self-consistent runs, the preliminary ones and those for corrections included. Energies and band edges depend on the cutoff and k-points, and different programs and functionals share no zero. A gap that is reported also takes in k-points off these meshes
| Program | Functional | Cutoff (eV) | Cell | Å³/atom | k-points | Energy (eV) | Band edges on its mesh (eV) | Pressure (GPa) | Largest force (eV/Å) |
| --- | --- | --- | --- | --- | --- | --- | --- | --- | --- |
| Our DFT code | r2scan+rvv10 (spin) | 500 | Y4Mn4C4O12N4 | 12.227 | 26 | −40435.53904 | 8.9574 11.6328 | −0.633 | 0.2200 |
| Our DFT code | r2scan+rvv10 (spin) | 500 | Y2Mn2C2O6N2 | 12.227 | 50 | −20217.74999 | 8.8990 11.4311 | −0.542 | 0.2865 |
| Our DFT code | r2scan+rvv10 (spin) | 500 | Y4Mn4C4O12N4 | 12.227 | 26 | −40435.50829 | 9.2029 11.5950 | −0.559 | 0.2962 |
| Our DFT code | r2scan+rvv10 (spin) | 500 | Y4Mn4C4O12N4 | 12.227 | 26 | −40435.53249 | 9.0935 11.6193 | −0.616 | 0.2804 |
| Our DFT code | r2scan+rvv10 (spin) | 500 | Y4Mn4C4O12N4 | 12.227 | 26 | −40435.33778 | 9.2072 11.4382 | −0.187 | 0.1168 |
| Our DFT code | r2scan+rvv10 (spin) | 500 | Y4Mn4C4O12N4 | 12.227 | 26 | −40435.51505 | 9.0285 11.6075 | −0.577 | 0.2410 |
| Our DFT code | r2scan+rvv10 (spin) | 500 | Y4Mn4C4O12N4 | 12.227 | 26 | −40435.40833 | 9.2055 11.5034 | −0.355 | 0.2849 |
| Our DFT code | r2scan+rvv10 (spin) | 500 | Y4Mn4C4O12N4 | 12.227 | 26 | −40435.50985 | 9.1644 11.5788 | −0.563 | 0.2962 |
| Our DFT code | r2scan+rvv10 (spin) | 500 | Y4Mn4C4O12N4 | 12.227 | 26 | −40435.47649 | 8.9348 11.4389 | −0.486 | 0.3252 |
| Our DFT code | r2scan+rvv10 (spin) | 500 | Y4Mn4C4O12N4 | 12.227 | 26 | −40435.49891 | 8.8877 11.4811 | −0.539 | 0.2873 |
| Our DFT code | r2scan+rvv10 (spin) | 500 | Y4Mn4C4O12N4 | 12.227 | 26 | −40435.31020 | 9.3198 11.3232 | −0.118 | 0.0748 |
| Our DFT code | r2scan+rvv10 (spin) | 500 | Y2Mn2C2O6N2 | 12.227 | 50 | −20217.65512 | 9.3198 11.3232 | −0.118 | 0.0749 |
| Our DFT code | r2scan+rvv10 (spin) | 500 | Y4Mn4C4O12N4 | 12.227 | 26 | −40435.31028 | 9.3699 11.3232 | −0.118 | 0.0748 |
| Our DFT code | r2scan+rvv10 (spin) | 500 | Y4Mn4C4O12N4 | 12.227 | 26 | −40435.31031 | 9.3431 11.3232 | −0.118 | 0.0748 |
| Our DFT code | r2scan+rvv10 (spin) | 500 | Y4Mn4C4O12N4 | 12.227 | 26 | −40435.31024 | 9.3198 11.3232 | −0.118 | 0.0748 |
| Our DFT code | r2scan+rvv10 (spin) | 500 | Y4Mn4C4O12N4 | 12.227 | 26 | −40435.31024 | 9.3364 11.3756 | −0.118 | 0.0748 |
| Our DFT code | r2scan+rvv10 (spin) | 500 | Y4Mn4C4O12N4 | 12.227 | 26 | −40435.31030 | 9.3699 11.3232 | −0.119 | 0.0748 |
| Our DFT code | r2scan+rvv10 (spin) | 500 | Y4Mn4C4O12N4 | 12.227 | 26 | −40435.31027 | 9.3699 11.3232 | −0.118 | 0.0748 |
| Our DFT code | r2scan+rvv10 (spin) | 500 | Y4Mn4C4O12N4 | 12.227 | 26 | −40435.53845 | 8.9662 11.6282 | −0.632 | 0.2190 |
| Our DFT code | r2scan+rvv10 (spin) | 500 | Y4Mn4C4O12N4 | 12.227 | 26 | −40435.53907 | 8.9574 11.6328 | −0.634 | 0.2200 |
| Our DFT code | r2scan+rvv10 (spin) | 500 | Y4Mn4C4O12N4 | 12.227 | 26 | −40435.53363 | 9.0563 11.6181 | −0.619 | 0.2803 |
| Our DFT code | r2scan+rvv10 (spin) | 500 | Y4Mn4C4O12N4 | 12.227 | 26 | −40435.53907 | 8.9713 11.6328 | −0.633 | 0.2200 |
| Our DFT code | r2scan+rvv10 (non-collinear) | 500 | Y6Mn6C6O18N6 | 12.227 | 20 | −60653.31536 | 9.0037 11.5973 |  |  |
| Our DFT code | r2scan+rvv10 (spin) | 500 | Y4Mn4C4O12N4 | 12.227 | 28 | −40435.53912 | 8.9713 11.6328 | −0.634 | 0.2200 |
| Our DFT code | r2scan+rvv10 (non-collinear) | 500 | Y6Mn6C6O18N6 | 12.227 | 19 | −60653.31337 | 9.0558 11.5866 |  |  |
| Our DFT code | r2scan+rvv10 (spin) | 500 | Y4Mn4C4O12N4 | 12.227 | 28 | −40435.53907 | 8.9669 11.6328 | −0.633 | 0.2200 |
